# A search for the easiest sulfiding for S38: Ag4B2OF8

Its self-consistent runs, the preliminary ones and those for corrections included. Energies and band edges depend on the cutoff and k-points, and different programs and functionals share no zero
| Program | Functional | Cutoff (eV) | Cell | Å³/atom | k-points | Energy (eV) | Pressure (GPa) | Largest force (eV/Å) |
| --- | --- | --- | --- | --- | --- | --- | --- | --- |
| VASP | r2scan+rvv10 (spin) | 500 | Ag2F1 | 14.834 | 24 | −42.90805 |  | 0.1391 |
| VASP | r2scan+rvv10 | 600 | Ag2F1 | 14.563 | 28 | −42.88066 | 0.032 | 0.0129 |
| VASP | r2scan+rvv10 (spin) | 500 | Ag2F1 | 14.563 | 69 | −42.87838 |  | 0.0071 |
| VASP | r2scan+rvv10 | 500 | Ag2F1 | 14.563 | 69 | −42.87837 |  | 0.0102 |
| VASP | r2scan+rvv10 (spin) | 500 | Ag2F1 | 14.563 | 69 | −42.87837 |  | 0.0152 |
| VASP | r2scan+rvv10 (spin) | 500 | Ag4F2 | 14.563 | 92 | −85.75259 |  | 0.0108 |
| VASP | r2scan+rvv10 | 600 | Ag2F1 | 14.563 | 303 | −42.91054 | −0.033 | 0.0083 |
| VASP | r2scan+rvv10 (spin) | 500 | Ag4O4 | 13.552 | 18 | −99.57934 |  | 0.1103 |
| VASP | r2scan+rvv10 | 600 | Ag4O4 | 13.213 | 18 | −99.66034 | 0.028 | 0.0141 |
| VASP | r2scan+rvv10 | 600 | Ag4O4 | 13.213 | 82 | −99.67556 | 0.003 | 0.0161 |
| VASP | r2scan+rvv10 | 600 | Ag4O4 | 13.213 | 56 | −99.67621 | −0.004 | 0.0181 |
| VASP | r2scan+rvv10 (spin) | 500 | Ag4B4F16 | 11.825 | 10 | −209.75626 |  | 0.1112 |
| VASP | r2scan+rvv10 | 600 | Ag4B4F16 | 11.425 | 6 | −209.84286 | −0.030 | 0.0117 |
| VASP | r2scan+rvv10 | 600 | Ag4B4F16 | 11.425 | 24 | −209.84324 | −0.037 | 0.0128 |
| VASP | r2scan+rvv10 (spin) | 500 | Ag6B12O24 | 9.866 | 8 | −419.52337 |  | 0.3338 |
| VASP | r2scan+rvv10 (spin) | 600 | Ag6B12O24 | 9.762 | 8 | −419.65868 | 0.038 | 0.0097 |
| VASP | r2scan+rvv10 (spin) | 600 | Ag6B12O24 | 9.762 | 21 | −419.65899 | 0.009 | 0.0100 |
| VASP | r2scan+rvv10 | 500 | Ag6B12O24 | 9.762 | 8 | −418.48163 |  | 0.2066 |
| VASP | r2scan+rvv10 (spin) | 500 | Ag6B12O24 | 9.762 | 8 | −419.57639 |  | 0.0138 |
| VASP | r2scan+rvv10 (spin) | 500 | Ag6B12O24 | 9.762 | 8 | −419.55641 |  | 0.0181 |
| VASP | r2scan+rvv10 (spin) | 500 | Ag6B12O24 | 9.762 | 10 | −419.63341 |  | 0.0546 |
| VASP | r2scan+rvv10 (spin) | 600 | Ag6B12O24 | 9.762 | 12 | −419.71757 | −0.011 | 0.0532 |
| VASP | r2scan+rvv10 (spin) | 500 | Ag5F4 | 14.809 | 14 | −114.54464 |  | 0.1505 |
| VASP | r2scan+rvv10 | 600 | Ag5F4 | 14.059 | 25 | −114.72611 | 0.001 | 0.0154 |
| VASP | r2scan+rvv10 (spin) | 500 | Ag5F4 | 14.059 | 58 | −114.65051 |  | 0.0233 |
| VASP | r2scan+rvv10 | 500 | Ag5F4 | 14.059 | 58 | −114.65052 |  | 0.0190 |
| VASP | r2scan+rvv10 (spin) | 500 | Ag5F4 | 14.059 | 58 | −114.65051 |  | 0.0199 |
| VASP | r2scan+rvv10 (spin) | 500 | Ag5F4 | 14.059 | 58 | −114.65052 |  | 0.0220 |
| VASP | r2scan+rvv10 (spin) | 500 | Ag5F4 | 14.059 | 58 | −114.65053 |  | 0.0207 |
| VASP | r2scan+rvv10 (spin) | 500 | Ag10F8 | 14.059 | 62 | −229.32188 |  | 0.0285 |
| VASP | r2scan+rvv10 | 500 | Ag5F4 | 14.059 | 69 | −114.66126 |  | 0.0291 |
| VASP | r2scan+rvv10 (spin) | 500 | Ag5F4 | 14.059 | 58 | −114.65051 |  | 0.0213 |
| VASP | r2scan+rvv10 | 600 | Ag5F4 | 14.059 | 111 | −114.73231 | −0.037 | 0.0230 |
| VASP | r2scan+rvv10 (spin) | 500 | Ag12B12O12F24 | 11.989 | 6 | −581.14119 |  | 0.1477 |
| VASP | r2scan+rvv10 | 600 | Ag12B12O12F24 | 11.343 | 5 | −581.64852 | −0.110 | 0.0361 |
| VASP | r2scan+rvv10 | 600 | Ag12B12O12F24 | 11.343 | 13 | −581.65149 | −0.009 | 0.0353 |
| VASP | r2scan+rvv10 | 600 | S1H2 | 650.000 | 1 | −14.82476 | −0.001 | 0.0002 |
| VASP | r2scan+rvv10 | 600 | O1H2 | 650.000 | 1 | −15.06425 | −0.002 | 0.0013 |
| VASP | r2scan+rvv10 | 600 | O1H2 | 650.000 | 1 | −15.06427 | −0.002 | 0.0012 |
| VASP | r2scan+rvv10 (spin) | 500 | Ag8S4 | 19.886 | 11 | −182.54412 |  | 0.0536 |
| VASP | r2scan+rvv10 | 600 | Ag8S4 | 19.340 | 8 | −182.74432 | 0.035 | 0.0121 |
| VASP | r2scan+rvv10 | 600 | Ag8S4 | 19.340 | 32 | −182.75165 | 0.097 | 0.0290 |
| VASP | r2scan+rvv10 (spin) | 500 | Ag6S2O8 | 13.575 | 4 | −188.98162 |  | 0.0317 |
| VASP | r2scan+rvv10 | 600 | Ag6S2O8 | 13.483 | 3 | −189.14604 | −0.020 | 0.0076 |
| VASP | r2scan+rvv10 | 600 | Ag6S2O8 | 13.483 | 10 | −189.14861 | −0.009 | 0.0102 |
